# More states and competing phases in DFT: LiCrGaCuCl6

DFT here is VASP in r²SCAN+rVV10.

S14, as DFT relaxed it:
P-1; a 6.296, b 6.312, c 13.471, α 77.1, β 83.4, γ 62.6
Li 2i 0.654 0.802 0.298
Cr 2i 0.671 0.659 0.002
Ga 2i 0.991 0.927 0.590
Cu 2i 0.966 0.089 0.867
Cl 2i 0.966 0.726 0.892
Cl 2i 0.676 0.914 0.111
Cl 2i 0.372 0.575 0.107
Cl 2i 0.028 0.795 0.321
Cl 2i 0.313 0.588 0.651
Cl 2i 0.329 0.129 0.354
Li has 4 Cl at 2.32–2.45 Å; Cr has 6 Cl at 2.38–2.81 Å; Ga has 3 Cl at 2.22–2.29 Å; Cu has 4 Cl at 2.24–2.48 Å.

The relaxation of S14 on the coarser k-mesh, printed by the script:
step   energy/eV  volume/Å³  force/(eV/Å)  pressure/GPa  cycles
   1  -179.54667    467.466        0.2281        -0.208      28
   2  -179.54362    458.174        0.2421         0.287      12
   3  -179.57926    462.212        0.0533         0.139      14
   4  -179.58161    463.216        0.0166         0.032      15

VASP's OSZICAR for S14, on the final 4×4×2 k-mesh:
       N       E                     dE             d eps       ncg     rms          rms(c)
DAV:   1     0.257378556369E+04    0.25738E+04   -0.77135E+04  9464   0.177E+03
DAV:   2     0.294973130748E+03   -0.22788E+04   -0.21815E+04 13020   0.755E+02
DAV:   3    -0.181690155139E+03   -0.47666E+03   -0.45892E+03 15848   0.359E+02
DAV:   4    -0.227990205422E+03   -0.46300E+02   -0.44995E+02 16488   0.115E+02
DAV:   5    -0.230674181893E+03   -0.26840E+01   -0.25804E+01 16312   0.312E+01
DAV:   6    -0.230954958474E+03   -0.28078E+00   -0.27123E+00 16760   0.810E+00    0.339E+01
DAV:   7    -0.177813227244E+03    0.53142E+02   -0.11990E+02 14784   0.748E+01    0.223E+01
DAV:   8    -0.179253294576E+03   -0.14401E+01   -0.57282E+00 16824   0.216E+01    0.165E+01
DAV:   9    -0.179420806928E+03   -0.16751E+00   -0.34207E+00 15992   0.240E+01    0.685E+00
DAV:  10    -0.179510213309E+03   -0.89406E-01   -0.64653E-01 16304   0.583E+00    0.413E+00
DAV:  11    -0.179566872374E+03   -0.56659E-01   -0.25059E-01 16864   0.379E+00    0.208E+00
DAV:  12    -0.179577791370E+03   -0.10919E-01   -0.48445E-02 14600   0.161E+00    0.197E+00
DAV:  13    -0.179581441216E+03   -0.36498E-02   -0.18099E-02 16040   0.821E-01    0.198E+00
DAV:  14    -0.179581770965E+03   -0.32975E-03   -0.40432E-03 15592   0.273E-01    0.199E+00
DAV:  15    -0.179581318859E+03    0.45211E-03   -0.22583E-03 16704   0.306E-01    0.166E+00
DAV:  16    -0.179581135450E+03    0.18341E-03   -0.18750E-02 14720   0.106E+00    0.248E+00
DAV:  17    -0.179582261814E+03   -0.11264E-02   -0.55103E-03 14840   0.650E-01    0.284E-01
DAV:  18    -0.179582425780E+03   -0.16397E-03   -0.85185E-04 16584   0.157E-01    0.259E-01
DAV:  19    -0.179582343213E+03    0.82567E-04   -0.16889E-04 14544   0.545E-02    0.237E-01
DAV:  20    -0.179582168680E+03    0.17453E-03   -0.13087E-04 13488   0.686E-02    0.211E-01
DAV:  21    -0.179581942106E+03    0.22657E-03   -0.20370E-04 15072   0.904E-02    0.444E-01
DAV:  22    -0.179581983821E+03   -0.41715E-04   -0.11753E-04 13696   0.536E-02    0.343E-01
DAV:  23    -0.179582006194E+03   -0.22373E-04   -0.14859E-05  9096   0.347E-02    0.290E-01
DAV:  24    -0.179582055454E+03   -0.49260E-04   -0.11615E-05  8304   0.437E-02    0.190E-01
DAV:  25    -0.179582143429E+03   -0.87975E-04   -0.48869E-05 11488   0.527E-02    0.476E-02
DAV:  26    -0.179582151542E+03   -0.81128E-05   -0.99086E-06  8264   0.346E-02    0.338E-02
DAV:  27    -0.179582185369E+03   -0.33827E-04   -0.60142E-06  7560   0.276E-02    0.339E-02
DAV:  28    -0.179582207029E+03   -0.21660E-04   -0.45762E-06  7496   0.333E-02    0.654E-02
DAV:  29    -0.179582197245E+03    0.97843E-05   -0.46435E-06  7504   0.283E-02    0.520E-02
DAV:  30    -0.179582179184E+03    0.18060E-04   -0.30408E-06  7280   0.324E-02    0.251E-02
DAV:  31    -0.179582168974E+03    0.10211E-04   -0.30359E-06  7304   0.237E-02    0.995E-03
DAV:  32    -0.179582164781E+03    0.41929E-05   -0.22509E-06  7064   0.247E-02
   1 F= -.17958216E+03 E0= -.17958216E+03  d E =-.146472E-18  mag=     8.0000

S17, as DFT relaxed it:
P1; a 6.266, b 6.304, c 13.414, α 96.8, β 95.0, γ 117.0
Li 0.857 0.208 0.704
Li 0.127 0.761 0.301
Cr 0.333 0.659 0.005
Cr 0.651 0.310 0.999
Ga 0.501 0.484 0.414
Ga 0.482 0.484 0.591
Cu 0.073 0.081 0.134
Cu 0.911 0.888 0.871
Cl 0.410 0.407 0.109
Cl 0.919 0.258 0.891
Cl 0.276 0.901 0.894
Cl 0.065 0.710 0.114
Cl 0.708 0.067 0.111
Cl 0.822 0.813 0.682
Cl 0.574 0.561 0.895
Cl 0.160 0.156 0.322
Cl 0.811 0.450 0.358
Cl 0.172 0.519 0.646
Cl 0.474 0.167 0.651
Cl 0.509 0.802 0.354
Li has 4 Cl at 2.32–2.47 Å; Cr has 6 Cl at 2.38–2.81 Å; Ga has 3 Cl at 2.22–2.30 Å; Cu has 4 Cl at 2.24–2.49 Å.

The relaxation of S17 on the coarser k-mesh, printed by the script:
step   energy/eV  volume/Å³  force/(eV/Å)  pressure/GPa  cycles
   1  -179.54652    467.567        0.2272        -0.209      28
   2  -179.54362    458.274        0.2403         0.305      14
   3   -179.5811    462.613        0.0509         0.123      17
   4  -179.58255    463.492        0.0225         0.045      15
   5  -179.58283    463.364        0.0149         0.034      18
   6  -179.57801    461.977        0.0662         0.114      13
   7  -179.58303     463.13        0.0123         0.044      16

VASP's OSZICAR for S17, on the final 4×4×2 k-mesh:
       N       E                     dE             d eps       ncg     rms          rms(c)
DAV:   1     0.257505231230E+04    0.25751E+04   -0.77038E+04  9336   0.177E+03
DAV:   2     0.294409215050E+03   -0.22806E+04   -0.21840E+04 13008   0.748E+02
DAV:   3    -0.182357474546E+03   -0.47677E+03   -0.45859E+03 15904   0.359E+02
DAV:   4    -0.228065997756E+03   -0.45709E+02   -0.44419E+02 16368   0.114E+02
DAV:   5    -0.230697540346E+03   -0.26315E+01   -0.25302E+01 16440   0.311E+01
DAV:   6    -0.230960271740E+03   -0.26273E+00   -0.25460E+00 16456   0.769E+00    0.333E+01
DAV:   7    -0.177845472197E+03    0.53115E+02   -0.11039E+02 14768   0.745E+01    0.219E+01
DAV:   8    -0.179252606276E+03   -0.14071E+01   -0.55386E+00 16816   0.207E+01    0.163E+01
DAV:   9    -0.179425288699E+03   -0.17268E+00   -0.30824E+00 15896   0.228E+01    0.688E+00
DAV:  10    -0.179504833250E+03   -0.79545E-01   -0.68130E-01 16256   0.573E+00    0.407E+00
DAV:  11    -0.179569592444E+03   -0.64759E-01   -0.23148E-01 16872   0.366E+00    0.217E+00
DAV:  12    -0.179578024299E+03   -0.84319E-02   -0.36071E-02 14024   0.129E+00    0.210E+00
DAV:  13    -0.179581705353E+03   -0.36811E-02   -0.14414E-02 16392   0.677E-01    0.208E+00
DAV:  14    -0.179581826653E+03   -0.12130E-03   -0.51881E-03 16632   0.343E-01    0.183E+00
DAV:  15    -0.179582984368E+03   -0.11577E-02   -0.19885E-02 14776   0.840E-01    0.524E-01
DAV:  16    -0.179583457777E+03   -0.47341E-03   -0.47823E-03 15688   0.587E-01    0.403E-01
DAV:  17    -0.179583474852E+03   -0.17075E-04   -0.12341E-03 16624   0.299E-01    0.481E-01
DAV:  18    -0.179583231427E+03    0.24343E-03   -0.35212E-04 15720   0.117E-01    0.233E-01
DAV:  19    -0.179583036563E+03    0.19486E-03   -0.30384E-04 14472   0.109E-01    0.163E-01
DAV:  20    -0.179583104142E+03   -0.67579E-04   -0.11557E-04 15240   0.814E-02    0.797E-02
DAV:  21    -0.179583118216E+03   -0.14074E-04   -0.14919E-05  8920   0.331E-02    0.557E-02
DAV:  22    -0.179583136371E+03   -0.18155E-04   -0.18007E-05  9296   0.518E-02    0.483E-02
DAV:  23    -0.179583128885E+03    0.74861E-05   -0.54426E-06  7464   0.342E-02    0.382E-02
DAV:  24    -0.179583087769E+03    0.41116E-04   -0.20268E-05  9080   0.347E-02    0.111E-02
DAV:  25    -0.179583087957E+03   -0.18865E-06   -0.37057E-06  7256   0.350E-02
   1 F= -.17958309E+03 E0= -.17958309E+03  d E =-.182789E-16  mag=     7.9999

S47, as DFT relaxed it:
P1; a 6.241, b 6.242, c 13.444, α 94.6, β 94.6, γ 116.6
Li 0.152 0.977 0.464
Li 0.940 0.761 0.041
Cr 0.444 0.471 0.753
Cr 0.110 0.805 0.753
Ga 0.797 0.270 0.339
Ga 0.645 0.118 0.166
Cu 0.847 0.216 0.893
Cu 0.698 0.067 0.612
Cl 0.370 0.731 0.647
Cl 0.184 0.544 0.858
Cl 0.479 0.201 0.858
Cl 0.059 0.062 0.637
Cl 0.714 0.436 0.647
Cl 0.600 0.755 0.107
Cl 0.853 0.855 0.868
Cl 0.808 0.625 0.389
Cl 0.160 0.317 0.399
Cl 0.291 0.106 0.116
Cl 0.915 0.373 0.069
Cl 0.541 0.002 0.436
Li has 4 Cl at 2.35–2.52 Å; Cr has 6 Cl at 2.36–2.82 Å; Ga has 3 Cl at 2.22–2.31 Å; Cu has 4 Cl at 2.27–2.42 Å.

The relaxation of S47 on the coarser k-mesh, printed by the script:
step   energy/eV  volume/Å³  force/(eV/Å)  pressure/GPa  cycles
   1  -179.49809    467.011        0.2489        -0.212      26
   2  -179.49617    457.726        0.2561         0.302      15
   3  -179.53344    461.418        0.0962         0.151      15
   4  -179.53783    462.691        0.0394         0.034      14
   5  -179.53887    462.735        0.0177         0.041      15

VASP's OSZICAR for S47, on the final 4×4×2 k-mesh:
       N       E                     dE             d eps       ncg     rms          rms(c)
DAV:   1     0.257214813504E+04    0.25721E+04   -0.76787E+04  9400   0.176E+03
DAV:   2     0.297584690660E+03   -0.22746E+04   -0.21756E+04 13024   0.746E+02
DAV:   3    -0.181079758780E+03   -0.47866E+03   -0.46049E+03 15896   0.360E+02
DAV:   4    -0.227654816702E+03   -0.46575E+02   -0.45148E+02 16432   0.115E+02
DAV:   5    -0.230420050105E+03   -0.27652E+01   -0.26521E+01 16328   0.316E+01
DAV:   6    -0.230712417671E+03   -0.29237E+00   -0.28369E+00 16448   0.801E+00    0.322E+01
DAV:   7    -0.177872230241E+03    0.52840E+02   -0.10259E+02 14824   0.740E+01    0.213E+01
DAV:   8    -0.179213984740E+03   -0.13418E+01   -0.53401E+00 16936   0.195E+01    0.158E+01
DAV:   9    -0.179395351592E+03   -0.18137E+00   -0.26873E+00 15712   0.208E+01    0.680E+00
DAV:  10    -0.179455230719E+03   -0.59879E-01   -0.72124E-01 16400   0.617E+00    0.402E+00
DAV:  11    -0.179526790069E+03   -0.71559E-01   -0.21514E-01 16688   0.349E+00    0.228E+00
DAV:  12    -0.179533359853E+03   -0.65698E-02   -0.28425E-02 13560   0.113E+00    0.224E+00
DAV:  13    -0.179536744440E+03   -0.33846E-02   -0.10627E-02 16840   0.613E-01    0.220E+00
DAV:  14    -0.179537946273E+03   -0.12018E-02   -0.21752E-02 15800   0.788E-01    0.131E+00
DAV:  15    -0.179539857996E+03   -0.19117E-02   -0.14360E-02 15888   0.829E-01    0.622E-01
DAV:  16    -0.179539455462E+03    0.40253E-03   -0.31918E-03 16352   0.609E-01    0.649E-01
DAV:  17    -0.179539391331E+03    0.64131E-04   -0.80059E-04 15624   0.132E-01    0.512E-01
DAV:  18    -0.179539121286E+03    0.27004E-03   -0.40096E-04 14784   0.151E-01    0.255E-01
DAV:  19    -0.179538994643E+03    0.12664E-03   -0.24906E-04 15304   0.986E-02    0.144E-01
DAV:  20    -0.179538953811E+03    0.40833E-04   -0.77395E-05 14528   0.676E-02    0.851E-02
DAV:  21    -0.179539003003E+03   -0.49193E-04   -0.39839E-05 11768   0.724E-02    0.455E-02
DAV:  22    -0.179539020724E+03   -0.17721E-04   -0.11368E-05  8320   0.390E-02    0.505E-02
DAV:  23    -0.179538985014E+03    0.35710E-04   -0.95023E-06  7992   0.325E-02    0.118E-02
DAV:  24    -0.179538986085E+03   -0.10708E-05   -0.35822E-06  7496   0.322E-02
   1 F= -.17953899E+03 E0= -.17953899E+03  d E =-.209328E-15  mag=     8.0001

S287, as DFT relaxed it:
P1; a 7.395, b 9.831, c 11.854, α 95.1, β 90.2, γ 91.3
Li 0.587 0.411 0.122
Li 0.851 0.583 0.368
Li 0.861 0.889 0.862
Li 0.851 0.394 0.602
Cr 0.104 0.577 0.870
Cr 0.602 0.993 0.500
Cr 0.107 0.992 0.498
Cr 0.100 0.411 0.121
Ga 0.696 0.823 0.155
Ga 0.014 0.832 0.162
Ga 0.507 0.172 0.841
Ga 0.191 0.167 0.826
Cu 0.353 0.607 0.560
Cu 0.846 0.135 0.285
Cu 0.597 0.585 0.773
Cu 0.340 0.378 0.428
Cl 0.596 0.817 0.979
Cl 0.035 0.167 0.984
Cl 0.138 0.832 0.991
Cl 0.601 0.183 0.018
Cl 0.585 0.644 0.239
Cl 0.127 0.664 0.253
Cl 0.635 0.351 0.758
Cl 0.097 0.343 0.732
Cl 0.088 0.977 0.722
Cl 0.634 0.994 0.739
Cl 0.118 0.026 0.263
Cl 0.582 0.010 0.259
Cl 0.325 0.481 0.989
Cl 0.882 0.513 0.005
Cl 0.358 0.159 0.514
Cl 0.849 0.833 0.476
Cl 0.086 0.496 0.492
Cl 0.607 0.493 0.495
Cl 0.855 0.159 0.499
Cl 0.354 0.830 0.488
Cl 0.333 0.332 0.237
Cl 0.854 0.354 0.242
Cl 0.330 0.670 0.752
Cl 0.877 0.664 0.751
Li has 5 or 6 Cl at 2.43–2.80 Å; Cr has 6 Cl at 2.38–2.87 Å; Ga has 3 Cl at 2.20–2.30 Å; Cu has 3 or 4 Cl at 2.18–2.53 Å.

The relaxation of S287 on the coarser k-mesh, printed by the script:
step   energy/eV  volume/Å³  force/(eV/Å)  pressure/GPa  cycles
   1  -358.79277    867.176        0.3046        -0.182      38
   2  -358.79734    849.941        0.3044         0.379      14
   3  -358.87098    856.738        0.0678         0.093      16
   4  -358.87401    856.785        0.0466          0.08      14
   5  -358.87657    856.503         0.021         0.183      14
   6  -358.87585    858.132        0.0345         0.036      16

VASP's OSZICAR for S287, on the final 3×3×2 k-mesh:
       N       E                     dE             d eps       ncg     rms          rms(c)
DAV:   1     0.553264651376E+04    0.55326E+04   -0.15156E+05  9144   0.184E+03
DAV:   2     0.818065585535E+03   -0.47146E+04   -0.45205E+04 12376   0.754E+02
DAV:   3    -0.249653793820E+03   -0.10677E+04   -0.10070E+04 15575   0.424E+02
DAV:   4    -0.430738869922E+03   -0.18109E+03   -0.17452E+03 16856   0.247E+02
DAV:   5    -0.455505937511E+03   -0.24767E+02   -0.23755E+02 16880   0.797E+01
DAV:   6    -0.460006629950E+03   -0.45007E+01   -0.42974E+01 16880   0.414E+01    0.451E+01
DAV:   7    -0.355470762361E+03    0.10454E+03   -0.15015E+02 14992   0.769E+01    0.342E+01
DAV:   8    -0.357721534978E+03   -0.22508E+01   -0.45497E+01 16424   0.401E+01    0.256E+01
DAV:   9    -0.358222252595E+03   -0.50072E+00   -0.11322E+01 16432   0.214E+01    0.194E+01
DAV:  10    -0.358798572255E+03   -0.57632E+00   -0.18427E+00 16304   0.138E+01    0.135E+01
DAV:  11    -0.358572172370E+03    0.22640E+00   -0.32161E+00 15664   0.169E+01    0.690E+00
DAV:  12    -0.358827761975E+03   -0.25559E+00   -0.11359E+00 15792   0.962E+00    0.371E+00
DAV:  13    -0.358899342488E+03   -0.71581E-01   -0.34808E-01 16440   0.485E+00    0.260E+00
DAV:  14    -0.358902479531E+03   -0.31370E-02   -0.64846E-02 16312   0.250E+00    0.225E+00
DAV:  15    -0.358898729719E+03    0.37498E-02   -0.40692E-02 16504   0.157E+00    0.199E+00
DAV:  16    -0.358898753759E+03   -0.24040E-04   -0.20705E-02 16168   0.110E+00    0.122E+00
DAV:  17    -0.358899178248E+03   -0.42449E-03   -0.12393E-02 16536   0.827E-01    0.426E-01
DAV:  18    -0.358899058476E+03    0.11977E-03   -0.50288E-03 16032   0.572E-01    0.471E-01
DAV:  19    -0.358899156450E+03   -0.97974E-04   -0.24640E-03 16504   0.233E-01    0.560E-01
DAV:  20    -0.358899114902E+03    0.41548E-04   -0.10257E-03 15112   0.176E-01    0.578E-01
DAV:  21    -0.358899719405E+03   -0.60450E-03   -0.61538E-04 14384   0.164E-01    0.120E+00
DAV:  22    -0.358898938172E+03    0.78123E-03   -0.83558E-04 14688   0.314E-01    0.513E-01
DAV:  23    -0.358898517980E+03    0.42019E-03   -0.34458E-04 13432   0.142E-01    0.165E-01
DAV:  24    -0.358898376364E+03    0.14162E-03   -0.12624E-04 10640   0.722E-02    0.116E-01
DAV:  25    -0.358898250093E+03    0.12627E-03   -0.85907E-05 10040   0.673E-02    0.127E-01
DAV:  26    -0.358898189640E+03    0.60452E-04   -0.47347E-05  8768   0.520E-02    0.148E-01
DAV:  27    -0.358898240781E+03   -0.51141E-04   -0.40120E-05  8184   0.571E-02    0.745E-02
DAV:  28    -0.358898297546E+03   -0.56765E-04   -0.75057E-05  9104   0.496E-02    0.258E-02
DAV:  29    -0.358898305551E+03   -0.80047E-05   -0.11882E-05  7128   0.430E-02
   1 F= -.35889831E+03 E0= -.35889831E+03  d E =-.944854E-27  mag=    15.9997

S3991, as DFT relaxed it:
P1; a 6.608, b 6.633, c 17.742, α 88.4, β 79.9, γ 60.2
Li 0.196 0.075 0.432
Li 0.989 0.592 0.521
Li 0.561 0.391 0.332
Cr 0.904 0.721 0.334
Cr 0.356 0.221 0.654
Cr 0.848 0.932 0.004
Ga 0.258 0.231 0.832
Ga 0.991 0.900 0.698
Ga 0.528 0.708 0.111
Cu 0.212 0.647 0.165
Cu 0.271 0.397 0.946
Cu 0.270 0.030 0.942
Cl 0.054 0.583 0.069
Cl 0.426 0.906 0.732
Cl 0.957 0.975 0.249
Cl 0.161 0.767 0.896
Cl 0.160 0.740 0.411
Cl 0.666 0.259 0.938
Cl 0.669 0.661 0.263
Cl 0.031 0.098 0.059
Cl 0.544 0.065 0.111
Cl 0.661 0.753 0.955
Cl 0.570 0.055 0.403
Cl 0.305 0.541 0.586
Cl 0.249 0.403 0.264
Cl 0.854 0.463 0.424
Cl 0.513 0.338 0.743
Cl 0.145 0.146 0.578
Cl 0.726 0.986 0.581
Cl 0.989 0.432 0.747
Li has 4 or 5 Cl at 2.37–2.88 Å; Cr has 6 Cl at 2.29–2.43 Å; Ga has 2 to 6 Cl at 2.37–3.20 Å; Cu has 3 Cl at 2.28–2.40 Å; Ga–Cu contacts of 2.33–2.37 Å; Cu–Cu contacts of 2.44 Å.

The relaxation of S3991 on the coarser k-mesh, printed by the script:
step   energy/eV  volume/Å³  force/(eV/Å)  pressure/GPa  cycles
   1   -268.5775    673.734        0.3056        -0.001      50
   2  -268.57455    660.347        0.3037         0.482      14
   3  -268.62152    665.676        0.0227         0.193      13
   4  -268.62442    667.009        0.0181        -0.015      13
   5  -268.62682    664.357        0.0285         0.083      12
   6  -268.62636    660.788        0.0535         0.093      15
   7  -268.62923    662.689        0.0211         0.089      14

VASP's OSZICAR for S3991, on the final 4×4×2 k-mesh:
       N       E                     dE             d eps       ncg     rms          rms(c)
DAV:   1     0.403861455842E+04    0.40386E+04   -0.11412E+05 13864   0.181E+03
DAV:   2     0.562098515123E+03   -0.34765E+04   -0.33292E+04 18872   0.750E+02
DAV:   3    -0.219080614863E+03   -0.78118E+03   -0.73688E+03 23536   0.400E+02
DAV:   4    -0.339472882770E+03   -0.12039E+03   -0.11632E+03 25488   0.195E+02
DAV:   5    -0.350939212609E+03   -0.11466E+02   -0.11080E+02 25488   0.681E+01
DAV:   6    -0.352470075656E+03   -0.15309E+01   -0.14759E+01 25528   0.227E+01    0.432E+01
DAV:   7    -0.267690875664E+03    0.84779E+02   -0.96938E+01 22376   0.866E+01    0.239E+01
DAV:   8    -0.268092843861E+03   -0.40197E+00   -0.15727E+01 24032   0.472E+01    0.189E+01
DAV:   9    -0.268576041492E+03   -0.48320E+00   -0.29254E+00 24464   0.153E+01    0.135E+01
DAV:  10    -0.268564549725E+03    0.11492E-01   -0.17393E+00 24112   0.933E+00    0.703E+00
DAV:  11    -0.268577860563E+03   -0.13311E-01   -0.11098E+00 23904   0.644E+00    0.363E+00
DAV:  12    -0.268692780192E+03   -0.11492E+00   -0.29179E-01 24024   0.520E+00    0.197E+00
DAV:  13    -0.268685573004E+03    0.72072E-02   -0.57900E-02 25384   0.209E+00    0.188E+00
DAV:  14    -0.268683305239E+03    0.22678E-02   -0.14799E-02 25448   0.764E-01    0.211E+00
DAV:  15    -0.268679996537E+03    0.33087E-02   -0.61932E-03 24512   0.122E+00    0.260E+00
DAV:  16    -0.268672080471E+03    0.79161E-02   -0.35841E-02 22216   0.143E+00    0.120E+00
DAV:  17    -0.268669934272E+03    0.21462E-02   -0.12318E-02 24264   0.659E-01    0.139E+00
DAV:  18    -0.268666731296E+03    0.32030E-02   -0.86109E-03 23920   0.809E-01    0.929E-01
DAV:  19    -0.268666804244E+03   -0.72949E-04   -0.54683E-03 23264   0.333E-01    0.848E-01
DAV:  20    -0.268666084247E+03    0.72000E-03   -0.13045E-03 24000   0.375E-01    0.654E-01
DAV:  21    -0.268663889565E+03    0.21947E-02   -0.15066E-03 23072   0.862E-01    0.110E+00
DAV:  22    -0.268664475734E+03   -0.58617E-03   -0.20830E-03 21464   0.262E-01    0.578E-01
DAV:  23    -0.268664547987E+03   -0.72253E-04   -0.55513E-04 23264   0.110E-01    0.448E-01
DAV:  24    -0.268664579182E+03   -0.31195E-04   -0.24713E-04 22704   0.113E-01    0.237E-01
DAV:  25    -0.268664400229E+03    0.17895E-03   -0.11234E-04 18624   0.224E-01    0.218E-01
DAV:  26    -0.268664567804E+03   -0.16757E-03   -0.67044E-04 22248   0.944E-02    0.125E-01
DAV:  27    -0.268664521729E+03    0.46075E-04   -0.93476E-05 19232   0.612E-02    0.846E-02
DAV:  28    -0.268664505795E+03    0.15934E-04   -0.14691E-05 11440   0.320E-02    0.678E-02
DAV:  29    -0.268664519151E+03   -0.13356E-04   -0.24658E-05 12200   0.508E-02    0.460E-02
DAV:  30    -0.268664521949E+03   -0.27988E-05   -0.95377E-06 10568   0.495E-02
   1 F= -.26866452E+03 E0= -.26866452E+03  d E =-.541396E-14  mag=     9.0001

S3, as DFT relaxed it:
P1; a 6.251, b 6.260, c 13.036, α 90.3, β 90.9, γ 118.4
Li 0.369 0.063 0.975
Li 0.712 0.718 0.975
Cr 0.053 0.737 0.743
Cr 0.379 0.403 0.746
Ga 0.064 0.404 0.334
Ga 0.037 0.385 0.150
Cu 0.729 0.096 0.616
Cu 0.735 0.731 0.434
Cl 0.379 0.101 0.634
Cl 0.672 0.386 0.858
Cl 0.357 0.709 0.853
Cl 0.744 0.742 0.629
Cl 0.086 0.442 0.637
Cl 0.710 0.060 0.081
Cl 0.030 0.021 0.858
Cl 0.095 0.748 0.401
Cl 0.392 0.388 0.398
Cl 0.040 0.720 0.085
Cl 0.371 0.390 0.084
Cl 0.744 0.099 0.415
Li has 6 Cl at 2.48–2.70 Å; Cr has 6 Cl at 2.37–2.82 Å; Ga has 3 Cl at 2.24–2.28 Å; Cu has 4 Cl at 2.22–2.63 Å.

The relaxation of S3 on the coarser k-mesh, printed by the script:
step   energy/eV  volume/Å³  force/(eV/Å)  pressure/GPa  cycles
   1  -179.58783    453.021        0.3577        -0.171      26
   2   -179.5879    444.016        0.3616         0.315      15
   3  -179.63171    447.565        0.1125         0.169      15
   4  -179.62899    450.366        0.0843         0.026      17
   5  -179.63665     448.79        0.0192         0.023      15

VASP's OSZICAR for S3, on the final 4×4×2 k-mesh:
       N       E                     dE             d eps       ncg     rms          rms(c)
DAV:   1     0.258855303511E+04    0.25886E+04   -0.77267E+04  9424   0.178E+03
DAV:   2     0.295892424458E+03   -0.22927E+04   -0.21959E+04 13004   0.754E+02
DAV:   3    -0.182497379472E+03   -0.47839E+03   -0.46007E+03 15936   0.357E+02
DAV:   4    -0.227856921062E+03   -0.45360E+02   -0.43921E+02 16368   0.115E+02
DAV:   5    -0.230574528718E+03   -0.27176E+01   -0.26159E+01 16368   0.318E+01
DAV:   6    -0.230861932266E+03   -0.28740E+00   -0.27904E+00 16488   0.841E+00    0.300E+01
DAV:   7    -0.178439708718E+03    0.52422E+02   -0.81459E+01 14744   0.726E+01    0.202E+01
DAV:   8    -0.179592174457E+03   -0.11525E+01   -0.52497E+00 16888   0.183E+01    0.150E+01
DAV:   9    -0.179658999011E+03   -0.66825E-01   -0.20974E+00 16480   0.164E+01    0.674E+00
DAV:  10    -0.179607341455E+03    0.51658E-01   -0.88221E-01 16848   0.773E+00    0.400E+00
DAV:  11    -0.179653878027E+03   -0.46537E-01   -0.25860E-01 16960   0.429E+00    0.219E+00
DAV:  12    -0.179658906504E+03   -0.50285E-02   -0.76185E-02 13960   0.162E+00    0.198E+00
DAV:  13    -0.179649650627E+03    0.92559E-02   -0.27819E-02 16856   0.141E+00    0.168E+00
DAV:  14    -0.179640166407E+03    0.94842E-02   -0.47788E-02 15248   0.176E+00    0.713E-01
DAV:  15    -0.179640702828E+03   -0.53642E-03   -0.18963E-02 15176   0.874E-01    0.813E-01
DAV:  16    -0.179640217682E+03    0.48515E-03   -0.26777E-03 16744   0.311E-01    0.925E-01
DAV:  17    -0.179639702593E+03    0.51509E-03   -0.79658E-04 15368   0.189E-01    0.916E-01
DAV:  18    -0.179638813327E+03    0.88927E-03   -0.39452E-04 15808   0.244E-01    0.654E-01
DAV:  19    -0.179636989826E+03    0.18235E-02   -0.15104E-03 15488   0.510E-01    0.368E-01
DAV:  20    -0.179636977698E+03    0.12128E-04   -0.27664E-03 14536   0.214E-01    0.307E-01
DAV:  21    -0.179636989320E+03   -0.11622E-04   -0.38062E-04 15896   0.118E-01    0.242E-01
DAV:  22    -0.179637008265E+03   -0.18946E-04   -0.62105E-05 13568   0.586E-02    0.182E-01
DAV:  23    -0.179637005602E+03    0.26632E-05   -0.80600E-05 13984   0.133E-01    0.129E-01
DAV:  24    -0.179637067281E+03   -0.61678E-04   -0.90997E-05 14392   0.607E-02    0.374E-02
DAV:  25    -0.179637078555E+03   -0.11274E-04   -0.94397E-06  8632   0.301E-02    0.255E-02
DAV:  26    -0.179637096411E+03   -0.17856E-04   -0.35850E-06  7856   0.334E-02    0.122E-02
DAV:  27    -0.179637112024E+03   -0.15614E-04   -0.52940E-06  7384   0.269E-02    0.245E-02
DAV:  28    -0.179637112233E+03   -0.20859E-06   -0.44223E-06  7616   0.357E-02
   1 F= -.17963711E+03 E0= -.17963711E+03  d E =-.227008E-11  mag=     8.0000

S8, as DFT relaxed it:
P1; a 6.186, b 6.261, c 13.390, α 99.6, β 92.8, γ 118.0
Li 0.108 0.534 0.995
Li 0.765 0.884 0.994
Cr 0.002 0.065 0.761
Cr 0.335 0.737 0.765
Ga 0.637 0.464 0.349
Ga 0.512 0.312 0.168
Cu 0.588 0.304 0.622
Cu 0.011 0.198 0.465
Cl 0.598 0.673 0.655
Cl 0.394 0.509 0.877
Cl 0.759 0.153 0.875
Cl 0.255 0.966 0.655
Cl 0.950 0.298 0.641
Cl 0.804 0.594 0.092
Cl 0.071 0.825 0.872
Cl 0.656 0.832 0.403
Cl 0.009 0.522 0.407
Cl 0.145 0.270 0.107
Cl 0.479 0.940 0.105
Cl 0.376 0.200 0.442
Li has 6 Cl at 2.47–2.72 Å; Cr has 6 Cl at 2.37–2.82 Å; Ga has 3 Cl at 2.23–2.29 Å; Cu has 4 Cl at 2.25–2.52 Å.

The relaxation of S8 on the coarser k-mesh, printed by the script:
step   energy/eV  volume/Å³  force/(eV/Å)  pressure/GPa  cycles
   1  -179.56932    451.454        0.3442        -0.177      50
   2  -179.57184    442.484        0.3464         0.305      14
   3   -179.6119    445.317        0.1715         0.129      14
   4  -179.60681    448.039        0.1497         0.045      16
   5  -179.61862    446.423        0.0495         0.062      14
   6  -179.61804    445.455        0.1209         0.108      15
   7  -179.62118    446.251        0.0216         0.091      13
   8  -179.62028    446.677        0.0817         0.034      14
   9    -179.622    446.597        0.0098         0.065      13

VASP's OSZICAR for S8, on the final 4×4×2 k-mesh:
       N       E                     dE             d eps       ncg     rms          rms(c)
DAV:   1     0.259599794454E+04    0.25960E+04   -0.77323E+04  9472   0.178E+03
DAV:   2     0.299523322881E+03   -0.22965E+04   -0.22000E+04 13024   0.759E+02
DAV:   3    -0.181348798313E+03   -0.48087E+03   -0.46182E+03 15924   0.359E+02
DAV:   4    -0.227799342560E+03   -0.46451E+02   -0.45005E+02 16520   0.116E+02
DAV:   5    -0.230529729518E+03   -0.27304E+01   -0.26321E+01 16232   0.303E+01
DAV:   6    -0.230816863983E+03   -0.28713E+00   -0.27929E+00 16592   0.849E+00    0.300E+01
DAV:   7    -0.178432210125E+03    0.52385E+02   -0.81926E+01 14856   0.727E+01    0.201E+01
DAV:   8    -0.179569498684E+03   -0.11373E+01   -0.51287E+00 16840   0.181E+01    0.149E+01
DAV:   9    -0.179633849549E+03   -0.64351E-01   -0.21040E+00 16416   0.169E+01    0.674E+00
DAV:  10    -0.179589914629E+03    0.43935E-01   -0.91284E-01 16832   0.751E+00    0.401E+00
DAV:  11    -0.179637601755E+03   -0.47687E-01   -0.25026E-01 16912   0.430E+00    0.228E+00
DAV:  12    -0.179643575538E+03   -0.59738E-02   -0.70456E-02 13992   0.144E+00    0.210E+00
DAV:  13    -0.179634797304E+03    0.87782E-02   -0.25973E-02 16744   0.137E+00    0.174E+00
DAV:  14    -0.179625918290E+03    0.88790E-02   -0.51801E-02 15152   0.171E+00    0.722E-01
DAV:  15    -0.179625894575E+03    0.23715E-04   -0.18287E-02 14912   0.858E-01    0.810E-01
DAV:  16    -0.179625698771E+03    0.19580E-03   -0.31633E-03 16776   0.294E-01    0.955E-01
DAV:  17    -0.179625504123E+03    0.19465E-03   -0.71146E-04 15416   0.125E-01    0.102E+00
DAV:  18    -0.179625333947E+03    0.17018E-03   -0.26276E-04 15000   0.801E-02    0.103E+00
DAV:  19    -0.179625403445E+03   -0.69498E-04   -0.10821E-04 12680   0.508E-02    0.112E+00
DAV:  20    -0.179622805829E+03    0.25976E-02   -0.18416E-03 14664   0.639E-01    0.740E-01
DAV:  21    -0.179622208975E+03    0.59685E-03   -0.18985E-03 15096   0.296E-01    0.135E+00
DAV:  22    -0.179622184199E+03    0.24776E-04   -0.87320E-04 15008   0.175E-01    0.110E+00
DAV:  23    -0.179622179908E+03    0.42908E-05   -0.12392E-04 15576   0.712E-02    0.101E+00
DAV:  24    -0.179622186255E+03   -0.63466E-05   -0.52656E-05 12752   0.485E-02    0.880E-01
DAV:  25    -0.179622264897E+03   -0.78642E-04   -0.16823E-04 15424   0.143E-01    0.474E-01
DAV:  26    -0.179622265475E+03   -0.57808E-06   -0.99238E-05 14288   0.986E-02    0.354E-01
DAV:  27    -0.179622365142E+03   -0.99667E-04   -0.19178E-04 15160   0.826E-02    0.165E-01
DAV:  28    -0.179622386192E+03   -0.21050E-04   -0.23841E-05 10000   0.425E-02    0.142E-01
DAV:  29    -0.179622448799E+03   -0.62607E-04   -0.14944E-05  9016   0.531E-02    0.578E-02
DAV:  30    -0.179622488327E+03   -0.39527E-04   -0.44267E-05 11136   0.412E-02    0.159E-02
DAV:  31    -0.179622482466E+03    0.58604E-05   -0.56497E-06  7704   0.318E-02
   1 F= -.17962248E+03 E0= -.17962248E+03  d E =-.367077E-48  mag=     8.0000

S9, as DFT relaxed it:
P1; a 6.182, b 6.260, c 13.382, α 99.6, β 92.8, γ 118.0
Li 0.114 0.535 0.998
Li 0.770 0.885 0.997
Cr 0.009 0.068 0.765
Cr 0.342 0.740 0.769
Ga 0.644 0.467 0.352
Ga 0.518 0.314 0.171
Cu 0.594 0.307 0.625
Cu 0.017 0.201 0.470
Cl 0.605 0.676 0.659
Cl 0.401 0.511 0.881
Cl 0.765 0.156 0.879
Cl 0.262 0.969 0.659
Cl 0.957 0.301 0.644
Cl 0.810 0.596 0.096
Cl 0.078 0.827 0.876
Cl 0.663 0.835 0.406
Cl 0.016 0.525 0.411
Cl 0.151 0.272 0.111
Cl 0.486 0.942 0.109
Cl 0.383 0.203 0.445
Li has 6 Cl at 2.47–2.73 Å; Cr has 6 Cl at 2.37–2.82 Å; Ga has 3 Cl at 2.23–2.30 Å; Cu has 4 Cl at 2.25–2.51 Å.

The relaxation of S9 on the coarser k-mesh, printed by the script:
step   energy/eV  volume/Å³  force/(eV/Å)  pressure/GPa  cycles
   1  -179.56164    452.584        0.3563        -0.177      42
   2   -179.5636     443.59        0.3571         0.283      14
   3  -179.60723    445.978        0.0433         0.124      14
   4   -179.6139     444.98        0.1207          0.14      13
   5  -179.61426     447.78           0.1        -0.042      17
   6  -179.61681    446.442        0.1035         0.019      13
   7  -179.61911    446.194        0.0438          0.11      15
   8  -179.62098    446.406        0.0379         0.051      16
   9  -179.62146    446.819          0.02         0.014      15
  10  -179.62201    446.124        0.0092         0.073      15

VASP's OSZICAR for S9, on the final 4×4×2 k-mesh:
       N       E                     dE             d eps       ncg     rms          rms(c)
DAV:   1     0.186028295477E+04    0.18603E+04   -0.84327E+04 12510   0.161E+03
DAV:   2     0.396850053907E+02   -0.18206E+04   -0.17039E+04 14895   0.605E+02
DAV:   3    -0.216896045248E+03   -0.25658E+03   -0.24984E+03 16455   0.227E+02
DAV:   4    -0.230105810265E+03   -0.13210E+02   -0.13033E+02 15855   0.490E+01
DAV:   5    -0.230738977640E+03   -0.63317E+00   -0.62885E+00 13500   0.113E+01
DAV:   6    -0.230858499513E+03   -0.11952E+00   -0.11932E+00 18135   0.613E+00    0.302E+01
DAV:   7    -0.178572697968E+03    0.52286E+02   -0.98978E+01 15615   0.656E+01    0.203E+01
DAV:   8    -0.179590735855E+03   -0.10180E+01   -0.36774E+00 17280   0.139E+01    0.150E+01
DAV:   9    -0.179627369902E+03   -0.36634E-01   -0.20980E+00 17985   0.153E+01    0.652E+00
DAV:  10    -0.179598238640E+03    0.29131E-01   -0.75936E-01 16740   0.652E+00    0.373E+00
DAV:  11    -0.179641883177E+03   -0.43645E-01   -0.22686E-01 18555   0.372E+00    0.224E+00
DAV:  12    -0.179645753420E+03   -0.38702E-02   -0.58389E-02 13470   0.104E+00    0.220E+00
DAV:  13    -0.179641919482E+03    0.38339E-02   -0.98694E-03 19155   0.646E-01    0.233E+00
DAV:  14    -0.179643350852E+03   -0.14314E-02   -0.13873E-03 13935   0.158E-01    0.250E+00
DAV:  15    -0.179625458009E+03    0.17893E-01   -0.68260E-02 15870   0.189E+00    0.644E-01
DAV:  16    -0.179626005215E+03   -0.54721E-03   -0.14768E-02 15300   0.450E-01    0.812E-01
DAV:  17    -0.179625783317E+03    0.22190E-03   -0.16238E-03 17550   0.167E-01    0.884E-01
DAV:  18    -0.179624101197E+03    0.16821E-02   -0.62696E-04 17370   0.348E-01    0.598E-01
DAV:  19    -0.179622365149E+03    0.17360E-02   -0.26381E-03 17310   0.566E-01    0.208E-01
DAV:  20    -0.179622569471E+03   -0.20432E-03   -0.27247E-03 13320   0.161E-01    0.135E-01
DAV:  21    -0.179622497523E+03    0.71947E-04   -0.30480E-04 18510   0.158E-01    0.128E-01
DAV:  22    -0.179622484674E+03    0.12849E-04   -0.12870E-04 17865   0.865E-02    0.117E-01
DAV:  23    -0.179622487959E+03   -0.32847E-05   -0.53639E-05 15405   0.881E-02
   1 F= -.17962249E+03 E0= -.17962249E+03  d E =-.153803E-45  mag=     8.0005

S19, as DFT relaxed it:
P1; a 6.227, b 6.229, c 13.170, α 80.7, β 83.0, γ 62.2
Li 0.306 0.246 0.966
Li 0.982 0.906 0.994
Cr 0.960 0.006 0.747
Cr 0.628 0.663 0.759
Ga 0.623 0.477 0.339
Ga 0.621 0.521 0.155
Cu 0.281 0.412 0.618
Cu 0.283 0.094 0.440
Cl 0.632 0.405 0.643
Cl 0.309 0.619 0.865
Cl 0.983 0.251 0.863
Cl 0.924 0.743 0.643
Cl 0.277 0.044 0.633
Cl 0.618 0.208 0.091
Cl 0.654 0.939 0.862
Cl 0.926 0.126 0.406
Cl 0.641 0.782 0.401
Cl 0.305 0.873 0.094
Cl 0.965 0.534 0.084
Cl 0.281 0.471 0.421
Li has 6 Cl at 2.44–2.76 Å; Cr has 6 Cl at 2.38–2.81 Å; Ga has 3 Cl at 2.24–2.28 Å; Cu has 4 Cl at 2.23–2.56 Å.

The relaxation of S19 on the coarser k-mesh, printed by the script:
step   energy/eV  volume/Å³  force/(eV/Å)  pressure/GPa  cycles
   1  -179.55864     448.26        0.3546        -0.164       8
   2  -179.55861     448.26        0.3546        -0.161      33
   3  -179.55588    439.352        0.3557         0.382      15
   4   -179.6004    444.976        0.0837         0.066      14
   5  -179.59633    445.056        0.1031         0.113      18
   6  -179.60362    445.096        0.0188         0.109      12

VASP's OSZICAR for S19, on the final 4×4×2 k-mesh:
       N       E                     dE             d eps       ncg     rms          rms(c)
DAV:   1     0.188954169167E+04    0.18895E+04   -0.83686E+04 12210   0.160E+03
DAV:   2     0.488860482822E+02   -0.18407E+04   -0.17212E+04 14940   0.610E+02
DAV:   3    -0.216012430601E+03   -0.26490E+03   -0.25777E+03 16395   0.230E+02
DAV:   4    -0.230198574003E+03   -0.14186E+02   -0.13980E+02 15675   0.505E+01
DAV:   5    -0.230881739948E+03   -0.68317E+00   -0.67836E+00 13635   0.119E+01
DAV:   6    -0.231012770220E+03   -0.13103E+00   -0.13081E+00 17925   0.628E+00    0.304E+01
DAV:   7    -0.178464584792E+03    0.52548E+02   -0.99628E+01 15600   0.659E+01    0.204E+01
DAV:   8    -0.179539346202E+03   -0.10748E+01   -0.37192E+00 17625   0.138E+01    0.150E+01
DAV:   9    -0.179613114653E+03   -0.73768E-01   -0.19904E+00 17970   0.152E+01    0.656E+00
DAV:  10    -0.179580532356E+03    0.32582E-01   -0.73443E-01 16890   0.647E+00    0.380E+00
DAV:  11    -0.179623531759E+03   -0.42999E-01   -0.21395E-01 18675   0.361E+00    0.224E+00
DAV:  12    -0.179627623607E+03   -0.40918E-02   -0.58188E-02 13320   0.101E+00    0.218E+00
DAV:  13    -0.179623196403E+03    0.44272E-02   -0.10495E-02 19110   0.709E-01    0.226E+00
DAV:  14    -0.179615276902E+03    0.79195E-02   -0.92262E-03 16950   0.674E-01    0.165E+00
DAV:  15    -0.179607284957E+03    0.79919E-02   -0.33132E-02 14805   0.134E+00    0.754E-01
DAV:  16    -0.179607348742E+03   -0.63785E-04   -0.11219E-02 15390   0.456E-01    0.648E-01
DAV:  17    -0.179607044256E+03    0.30449E-03   -0.12840E-03 18165   0.152E-01    0.746E-01
DAV:  18    -0.179605280731E+03    0.17635E-02   -0.72268E-04 18255   0.435E-01    0.420E-01
DAV:  19    -0.179604084387E+03    0.11963E-02   -0.19736E-03 17220   0.548E-01    0.246E-01
DAV:  20    -0.179604163179E+03   -0.78792E-04   -0.17968E-03 15120   0.159E-01    0.180E-01
DAV:  21    -0.179604152530E+03    0.10649E-04   -0.20172E-04 18690   0.853E-02    0.146E-01
DAV:  22    -0.179604176056E+03   -0.23525E-04   -0.45648E-05 14325   0.377E-02    0.107E-01
DAV:  23    -0.179604193332E+03   -0.17276E-04   -0.46622E-05 15255   0.806E-02    0.662E-02
DAV:  24    -0.179604220116E+03   -0.26785E-04   -0.57612E-05 13920   0.275E-02    0.358E-02
DAV:  25    -0.179604229128E+03   -0.90118E-05   -0.36747E-06  9660   0.200E-02    0.244E-02
DAV:  26    -0.179604240464E+03   -0.11336E-04   -0.25742E-06 10035   0.202E-02    0.273E-02
DAV:  27    -0.179604243167E+03   -0.27028E-05   -0.28413E-06  9270   0.176E-02
   1 F= -.17960424E+03 E0= -.17960424E+03  d E =-.729207E-11  mag=     8.0001

S23, as DFT relaxed it:
P1; a 6.211, b 6.228, c 13.107, α 86.0, β 82.0, γ 62.4
Li 0.721 0.758 0.979
Li 0.037 0.093 0.005
Cr 0.159 0.062 0.759
Cr 0.485 0.404 0.771
Ga 0.312 0.394 0.351
Ga 0.331 0.426 0.167
Cu 0.891 0.695 0.630
Cu 0.947 0.072 0.454
Cl 0.528 0.696 0.655
Cl 0.762 0.417 0.877
Cl 0.088 0.783 0.876
Cl 0.238 0.357 0.656
Cl 0.886 0.060 0.646
Cl 0.356 0.759 0.103
Cl 0.416 0.097 0.874
Cl 0.323 0.049 0.418
Cl 0.966 0.698 0.434
Cl 0.672 0.094 0.102
Cl 0.012 0.434 0.100
Cl 0.624 0.410 0.411
Li has 6 Cl at 2.44–2.72 Å; Cr has 6 Cl at 2.38–2.81 Å; Ga has 3 Cl at 2.24–2.29 Å; Cu has 4 Cl at 2.23–2.54 Å.

The relaxation of S23 on the coarser k-mesh, printed by the script:
step   energy/eV  volume/Å³  force/(eV/Å)  pressure/GPa  cycles
   1  -179.55302     448.31        0.3583        -0.177      28
   2  -179.55131      439.4        0.3576         0.377      13
   3  -179.59608    444.645        0.0821         0.082      15
   4  -179.59417    444.901        0.0786         0.088      15
   5   -179.6002    444.667         0.015          0.07      16

VASP's OSZICAR for S23, on the final 4×4×2 k-mesh:
       N       E                     dE             d eps       ncg     rms          rms(c)
DAV:   1     0.258472697498E+04    0.25847E+04   -0.77240E+04  9376   0.179E+03
DAV:   2     0.296150495650E+03   -0.22886E+04   -0.21895E+04 13028   0.756E+02
DAV:   3    -0.181997414189E+03   -0.47815E+03   -0.45923E+03 15876   0.360E+02
DAV:   4    -0.227937724689E+03   -0.45940E+02   -0.44595E+02 16344   0.115E+02
DAV:   5    -0.230693367271E+03   -0.27556E+01   -0.26556E+01 16392   0.323E+01
DAV:   6    -0.230977133937E+03   -0.28377E+00   -0.27542E+00 16544   0.833E+00    0.303E+01
DAV:   7    -0.178292751472E+03    0.52684E+02   -0.81765E+01 14736   0.731E+01    0.202E+01
DAV:   8    -0.179515486316E+03   -0.12227E+01   -0.54568E+00 16776   0.187E+01    0.150E+01
DAV:   9    -0.179613351190E+03   -0.97865E-01   -0.20241E+00 16008   0.166E+01    0.677E+00
DAV:  10    -0.179567355260E+03    0.45996E-01   -0.90117E-01 16744   0.764E+00    0.404E+00
DAV:  11    -0.179615794332E+03   -0.48439E-01   -0.25008E-01 16944   0.418E+00    0.222E+00
DAV:  12    -0.179621822166E+03   -0.60278E-02   -0.73958E-02 14008   0.152E+00    0.204E+00
DAV:  13    -0.179613857824E+03    0.79643E-02   -0.24507E-02 16560   0.131E+00    0.179E+00
DAV:  14    -0.179604242776E+03    0.96150E-02   -0.51329E-02 14824   0.177E+00    0.705E-01
DAV:  15    -0.179604330361E+03   -0.87585E-04   -0.17508E-02 15288   0.807E-01    0.832E-01
DAV:  16    -0.179603964538E+03    0.36582E-03   -0.28657E-03 16672   0.275E-01    0.942E-01
DAV:  17    -0.179603145697E+03    0.81884E-03   -0.71118E-04 15512   0.248E-01    0.830E-01
DAV:  18    -0.179601223787E+03    0.19219E-02   -0.14409E-03 16032   0.576E-01    0.352E-01
DAV:  19    -0.179600895850E+03    0.32794E-03   -0.25908E-03 14624   0.214E-01    0.252E-01
DAV:  20    -0.179600793411E+03    0.10244E-03   -0.70019E-04 16256   0.173E-01    0.172E-01
DAV:  21    -0.179600739957E+03    0.53453E-04   -0.15067E-04 14704   0.123E-01    0.130E-01
DAV:  22    -0.179600736770E+03    0.31878E-05   -0.13750E-04 15216   0.639E-02    0.946E-02
DAV:  23    -0.179600748001E+03   -0.11232E-04   -0.25504E-05 10000   0.419E-02    0.666E-02
DAV:  24    -0.179600759970E+03   -0.11968E-04   -0.12348E-05  8056   0.420E-02    0.470E-02
DAV:  25    -0.179600782032E+03   -0.22063E-04   -0.38163E-05 10600   0.406E-02    0.160E-02
DAV:  26    -0.179600791900E+03   -0.98676E-05   -0.56394E-06  7552   0.331E-02    0.938E-03
DAV:  27    -0.179600797831E+03   -0.59315E-05   -0.49160E-06  7736   0.301E-02
   1 F= -.17960080E+03 E0= -.17960080E+03  d E =-.178982E-24  mag=     7.9999

S52, as DFT relaxed it:
P1; a 6.263, b 6.270, c 13.356, α 87.8, β 81.4, γ 62.1
Li 0.844 0.565 0.517
Li 0.488 0.209 0.517
Cr 0.435 0.884 0.745
Cr 0.101 0.559 0.743
Ga 0.570 0.534 0.329
Ga 0.649 0.533 0.148
Cu 0.331 0.195 0.042
Cu 0.759 0.208 0.875
Cl 0.436 0.582 0.638
Cl 0.408 0.194 0.857
Cl 0.106 0.854 0.852
Cl 0.756 0.904 0.632
Cl 0.119 0.263 0.631
Cl 0.994 0.548 0.087
Cl 0.765 0.559 0.853
Cl 0.228 0.519 0.397
Cl 0.559 0.857 0.402
Cl 0.689 0.198 0.069
Cl 0.340 0.840 0.084
Cl 0.842 0.238 0.414
Li has 6 Cl at 2.45–2.77 Å; Cr has 6 Cl at 2.38–2.85 Å; Ga has 3 Cl at 2.24–2.28 Å; Cu has 4 Cl at 2.23–2.56 Å.

The relaxation of S52 on the coarser k-mesh, printed by the script:
step   energy/eV  volume/Å³  force/(eV/Å)  pressure/GPa  cycles
   1  -179.49335    462.709        0.3595        -0.176      27
   2  -179.49614    453.515        0.3636         0.279      14
   3  -179.53732    456.634        0.1366         0.139      15
   4  -179.53132    459.393        0.1376         0.046      18
   5  -179.54219    458.076         0.032         0.075      13
   6  -179.54331    458.256        0.0206          0.05      14
   7  -179.54314    458.145         0.072         0.022      15
   8   -179.5445    457.833        0.0106         0.169      13
   9  -179.54169    459.395        0.0622        -0.019      14
  10  -179.54427    458.765        0.0132             0      14
  11  -179.54459    458.293        0.0081         0.088      15

VASP's OSZICAR for S52, on the final 4×4×2 k-mesh:
       N       E                     dE             d eps       ncg     rms          rms(c)
DAV:   1     0.258202726233E+04    0.25820E+04   -0.77207E+04  9472   0.177E+03
DAV:   2     0.292663596813E+03   -0.22894E+04   -0.21903E+04 13060   0.747E+02
DAV:   3    -0.181968513485E+03   -0.47463E+03   -0.45633E+03 15888   0.358E+02
DAV:   4    -0.227607493582E+03   -0.45639E+02   -0.44281E+02 16512   0.115E+02
DAV:   5    -0.230290079039E+03   -0.26826E+01   -0.25818E+01 16160   0.306E+01
DAV:   6    -0.230578059039E+03   -0.28798E+00   -0.28026E+00 16624   0.850E+00    0.303E+01
DAV:   7    -0.178251021434E+03    0.52327E+02   -0.82801E+01 14752   0.723E+01    0.201E+01
DAV:   8    -0.179485187618E+03   -0.12342E+01   -0.54196E+00 16672   0.180E+01    0.150E+01
DAV:   9    -0.179571727474E+03   -0.86540E-01   -0.20931E+00 15672   0.166E+01    0.674E+00
DAV:  10    -0.179520612648E+03    0.51115E-01   -0.91223E-01 16840   0.743E+00    0.407E+00
DAV:  11    -0.179562147056E+03   -0.41534E-01   -0.24368E-01 17128   0.434E+00    0.221E+00
DAV:  12    -0.179567358173E+03   -0.52111E-02   -0.77079E-02 14256   0.153E+00    0.192E+00
DAV:  13    -0.179555141364E+03    0.12217E-01   -0.33904E-02 16440   0.163E+00    0.137E+00
DAV:  14    -0.179547770244E+03    0.73711E-02   -0.36714E-02 15456   0.150E+00    0.821E-01
DAV:  15    -0.179546983689E+03    0.78655E-03   -0.15671E-02 16112   0.855E-01    0.623E-01
DAV:  16    -0.179546369525E+03    0.61416E-03   -0.40856E-03 15912   0.305E-01    0.557E-01
DAV:  17    -0.179544997225E+03    0.13723E-02   -0.12474E-03 15400   0.556E-01    0.309E-01
DAV:  18    -0.179545004892E+03   -0.76667E-05   -0.27949E-03 15264   0.281E-01    0.266E-01
DAV:  19    -0.179544908702E+03    0.96190E-04   -0.52214E-04 14392   0.171E-01    0.224E-01
DAV:  20    -0.179544727698E+03    0.18100E-03   -0.19545E-04 14432   0.163E-01    0.132E-01
DAV:  21    -0.179544724521E+03    0.31761E-05   -0.39065E-04 15200   0.124E-01    0.769E-02
DAV:  22    -0.179544737404E+03   -0.12882E-04   -0.13257E-04 14552   0.540E-02    0.715E-02
DAV:  23    -0.179544725758E+03    0.11646E-04   -0.13272E-05  9176   0.402E-02    0.522E-02
DAV:  24    -0.179544707352E+03    0.18406E-04   -0.10417E-05  7920   0.608E-02    0.211E-02
DAV:  25    -0.179544703921E+03    0.34309E-05   -0.10533E-05  7888   0.387E-02
   1 F= -.17954470E+03 E0= -.17954470E+03  d E =-.292114E-16  mag=     8.0001

GaCu3, as DFT relaxed it:
Pmmn (origin choice 1); a 4.171, b 5.089, c 4.517, α 90.0, β 90.0, γ 90.0
Ga 2a 0.000 0.000 0.668
Cu 2b 0.000 0.500 0.664
Cu 4e 0.000 0.749 0.162
Ga has 12 neighbours at 2.54–2.62 Å; Cu has 12 neighbours at 2.54–2.62 Å.

The relaxation of GaCu3 on the coarser k-mesh, printed by the script:
step  energy/eV  volume/Å³  force/(eV/Å)  pressure/GPa  cycles
   1  -86.17129     96.716         0.072        -1.356      19
   2  -86.16897      95.84        0.0655         0.014      12
   3  -86.18137     95.736        0.0104          0.21      11
   4  -86.18202     95.875        0.0043          0.11      12

VASP's OSZICAR for GaCu3, on the final 8×7×7 k-mesh:
       N       E                     dE             d eps       ncg     rms          rms(c)
DAV:   1    -0.867670732310E+02   -0.86767E+02   -0.47316E+00 13048   0.323E+01    0.103E+01
DAV:   2    -0.864507211172E+02    0.31635E+00   -0.48895E+00 11032   0.522E+01    0.708E+00
DAV:   3    -0.861647130251E+02    0.28601E+00   -0.12634E+00 11032   0.328E+01    0.263E+00
DAV:   4    -0.861496646330E+02    0.15048E-01   -0.21800E-01 13584   0.100E+01    0.216E+00
DAV:   5    -0.861626534451E+02   -0.12989E-01   -0.12244E-01 14164   0.269E+00    0.286E+00
DAV:   6    -0.861617910119E+02    0.86243E-03   -0.13620E-02 14852   0.883E-01    0.375E+00
DAV:   7    -0.861634766987E+02   -0.16857E-02   -0.13151E-02 14696   0.188E+00    0.191E+00
DAV:   8    -0.861635220703E+02   -0.45372E-04   -0.23654E-03 12280   0.318E-01    0.166E+00
DAV:   9    -0.861628543836E+02    0.66769E-03   -0.91539E-04 11536   0.798E-01    0.686E-01
DAV:  10    -0.861629187177E+02   -0.64334E-04   -0.20902E-04 12648   0.320E-01    0.824E-01
DAV:  11    -0.861626906438E+02    0.22807E-03   -0.67879E-05 11172   0.823E-02    0.343E-01
DAV:  12    -0.861627728416E+02   -0.82198E-04   -0.14583E-05 10648   0.844E-02    0.535E-01
DAV:  13    -0.861625966616E+02    0.17618E-03   -0.16597E-05 10700   0.594E-02    0.111E-01
DAV:  14    -0.861625802459E+02    0.16416E-04   -0.62488E-06  9432   0.375E-02    0.621E-02
DAV:  15    -0.861625585027E+02    0.21743E-04   -0.85193E-06 10252   0.264E-02    0.174E-02
DAV:  16    -0.861625605674E+02   -0.20647E-05   -0.86294E-07  6800   0.143E-02
   1 F= -.86162561E+02 E0= -.86156837E+02  d E =-.114466E-01

CrCl3, as DFT relaxed it:
R-3; a 5.956, b 5.956, c 17.233, α 90.0, β 90.0, γ 120.0
Cr 6c 0.333 0.667 0.333
Cl 18f 0.313 0.981 0.256
Cr has 6 Cl at 2.34–2.35 Å.

The relaxation of CrCl3 on the coarser k-mesh, printed by the script:
step  energy/eV  volume/Å³  force/(eV/Å)  pressure/GPa  cycles
   1  -80.01004    189.249        0.0415        -0.669      20
   2  -80.03033    185.478        0.0503        -0.426      13
   3  -80.05092     179.68        0.0323        -0.144      14
   4  -80.05448    175.758        0.0079          0.13      10
   5  -80.05489    176.477        0.0029         0.149      12

VASP's OSZICAR for CrCl3, on the final 5×5×4 k-mesh:
       N       E                     dE             d eps       ncg     rms          rms(c)
DAV:   1     0.860649961638E+03    0.86065E+03   -0.36938E+04 12272   0.170E+03
DAV:   2    -0.267761522748E+01   -0.86333E+03   -0.81558E+03 14768   0.771E+02
DAV:   3    -0.105579105597E+03   -0.10290E+03   -0.10023E+03 15272   0.257E+02
DAV:   4    -0.109661080353E+03   -0.40820E+01   -0.40281E+01 14632   0.506E+01
DAV:   5    -0.109828923005E+03   -0.16784E+00   -0.16607E+00 14736   0.153E+01
DAV:   6    -0.109841043487E+03   -0.12120E-01   -0.12069E-01 14848   0.271E+00    0.243E+01
DAV:   7    -0.799350117820E+02    0.29906E+02   -0.28654E+01 14264   0.977E+01    0.125E+01
DAV:   8    -0.798202275903E+02    0.11478E+00   -0.70017E+00 15824   0.486E+01    0.104E+01
DAV:   9    -0.799783130245E+02   -0.15809E+00   -0.45627E-01 14256   0.187E+01    0.768E+00
DAV:  10    -0.799706058044E+02    0.77072E-02   -0.75772E-01 14552   0.119E+01    0.231E+00
DAV:  11    -0.800569278763E+02   -0.86322E-01   -0.98739E-02 14064   0.571E+00    0.143E+00
DAV:  12    -0.800554414768E+02    0.14864E-02   -0.20882E-02 14640   0.444E+00    0.628E-01
DAV:  13    -0.800554107548E+02    0.30722E-04   -0.43186E-03 15008   0.701E-01    0.248E-01
DAV:  14    -0.800546886594E+02    0.72210E-03   -0.20749E-03 15384   0.692E-01    0.176E-01
DAV:  15    -0.800546778447E+02    0.10815E-04   -0.36283E-04 13496   0.258E-01    0.723E-02
DAV:  16    -0.800546603611E+02    0.17484E-04   -0.70661E-05 13808   0.937E-02    0.320E-02
DAV:  17    -0.800546639226E+02   -0.35614E-05   -0.14223E-05 10496   0.527E-02    0.183E-02
DAV:  18    -0.800546688736E+02   -0.49511E-05   -0.30919E-06  6272   0.380E-02    0.107E-02
DAV:  19    -0.800546690564E+02   -0.18272E-06   -0.27541E-06  6136   0.265E-02
   1 F= -.80054669E+02 E0= -.80054669E+02  d E =-.663430E-14  mag=     6.0000

Li5CrCl8, as DFT relaxed it:
Cmmm; a 7.159, b 10.068, c 7.179, α 90.0, β 90.0, γ 90.0
Li 8m 0.250 0.750 0.234
Li 2b 0.500 0.000 0.000
Cr 2c 0.500 0.000 0.500
Cl 8o 0.267 0.000 0.268
Cl 4j 0.500 0.234 0.500
Cl 4i 0.500 0.250 0.000
Li has 6 Cl at 2.45–2.62 Å; Cr has 6 Cl at 2.36 Å.

The relaxation of Li5CrCl8 on the coarser k-mesh, printed by the script:
step   energy/eV  volume/Å³  force/(eV/Å)  pressure/GPa  cycles
   1  -110.23595    261.833        0.0614        -0.085      21
   2  -110.23769    256.631        0.0609         0.443      10
   3   -110.2415    258.735        0.0034         0.074      12

VASP's OSZICAR for Li5CrCl8, on the final 4×4×3 k-mesh:
       N       E                     dE             d eps       ncg     rms          rms(c)
DAV:   1     0.775021182306E+03    0.77502E+03   -0.44619E+04  4912   0.147E+03
DAV:   2    -0.466878989090E+02   -0.82171E+03   -0.76808E+03  5968   0.552E+02
DAV:   3    -0.134688679584E+03   -0.88001E+02   -0.87046E+02  5984   0.163E+02
DAV:   4    -0.137960681666E+03   -0.32720E+01   -0.32425E+01  5472   0.341E+01
DAV:   5    -0.138196786675E+03   -0.23611E+00   -0.23499E+00  5912   0.930E+00
DAV:   6    -0.138210350377E+03   -0.13564E-01   -0.13533E-01  5336   0.212E+00    0.232E+01
DAV:   7    -0.110684181123E+03    0.27526E+02   -0.20784E+01  5880   0.500E+01    0.128E+01
DAV:   8    -0.110333531790E+03    0.35065E+00   -0.31587E+00  6128   0.203E+01    0.101E+01
DAV:   9    -0.110271948673E+03    0.61583E-01   -0.55653E-01  5752   0.566E+00    0.649E+00
DAV:  10    -0.110205747020E+03    0.66202E-01   -0.56094E-01  5912   0.584E+00    0.204E+00
DAV:  11    -0.110248496425E+03   -0.42749E-01   -0.20441E-01  5440   0.423E+00    0.106E+00
DAV:  12    -0.110246768921E+03    0.17275E-02   -0.11032E-02  6800   0.873E-01    0.916E-01
DAV:  13    -0.110243115927E+03    0.36530E-02   -0.64701E-03  5032   0.871E-01    0.604E-01
DAV:  14    -0.110241804192E+03    0.13117E-02   -0.99306E-03  5504   0.665E-01    0.192E-01
DAV:  15    -0.110241849075E+03   -0.44883E-04   -0.11923E-03  5768   0.388E-01    0.113E-01
DAV:  16    -0.110241904411E+03   -0.55336E-04   -0.20936E-04  5136   0.780E-02    0.763E-02
DAV:  17    -0.110241913685E+03   -0.92745E-05   -0.18448E-04  5216   0.796E-02    0.362E-02
DAV:  18    -0.110241930843E+03   -0.17158E-04   -0.10823E-04  5152   0.498E-02    0.207E-02
DAV:  19    -0.110241931202E+03   -0.35888E-06   -0.37027E-06  3320   0.229E-02
   1 F= -.11024193E+03 E0= -.11024193E+03  d E =-.589545E-11  mag=     3.0000

LiGaCl3, as DFT relaxed it:
Pnma; a 14.947, b 9.595, c 6.097, α 90.0, β 90.0, γ 90.0
Li 8d 0.129 0.492 0.883
Ga 4c 0.507 0.250 0.046
Ga 4c 0.358 0.250 0.912
Cl 4c 0.344 0.250 0.545
Cl 4c 0.114 0.250 0.712
Cl 8d 0.779 0.070 0.453
Cl 8d 0.034 0.436 0.236
Li has 6 Cl at 2.52–2.70 Å; Ga has 3 Cl at 2.24–2.26 Å.

The relaxation of LiGaCl3 on the coarser k-mesh, printed by the script:
step   energy/eV  volume/Å³  force/(eV/Å)  pressure/GPa  cycles
   1  -322.69539    907.291        0.0789        -0.512      27
   2  -322.76863    889.265        0.0915        -0.319      11
   3  -322.78887    868.311        0.0455         0.117      11
   4  -322.76696    860.724        0.0554         0.488      11
   5  -322.79306    867.553        0.0219         0.277      19
   6  -322.79498    868.607        0.0121         0.216      21
   7  -322.80308    868.607         0.016         0.214      31
   8  -322.79126    886.095        0.0245        -0.304      10
   9  -322.80514    874.429        0.0118         0.052      11

VASP's OSZICAR for LiGaCl3, on the final 4×3×2 k-mesh:
       N       E                     dE             d eps       ncg     rms          rms(c)
DAV:   1    -0.322804364065E+03   -0.32280E+03   -0.76738E-05  4936   0.280E-02    0.179E-02
DAV:   2    -0.322804365095E+03   -0.10293E-05   -0.91429E-06  3480   0.139E-02    0.186E-02
DAV:   3    -0.322804364548E+03    0.54650E-06   -0.38546E-06  4184   0.811E-03    0.268E-02
DAV:   4    -0.322804367890E+03   -0.33416E-05   -0.33513E-06  4176   0.163E-02    0.156E-02
DAV:   5    -0.322804369698E+03   -0.18082E-05   -0.16893E-06  4224   0.604E-03
   1 F= -.32280437E+03 E0= -.32280437E+03  d E =-.841280E-14

Li3CrCl6, as DFT relaxed it:
P-31c; a 6.199, b 6.199, c 11.413, α 90.0, β 90.0, γ 120.0
Li 2a 0.000 0.000 0.750
Li 4f 0.667 0.333 0.468
Cr 2c 0.333 0.667 0.250
Cl 12i 0.354 0.322 0.871
Li has 6 Cl at 2.47–2.64 Å; Cr has 6 Cl at 2.35 Å.

The relaxation of Li3CrCl6 on the coarser k-mesh, printed by the script:
step   energy/eV  volume/Å³  force/(eV/Å)  pressure/GPa  cycles
   1  -164.08015    385.129        0.0407        -0.195      20
   2  -164.08457    377.477        0.0426         0.429      12
   3  -164.09741    379.817        0.0063          0.13      12

VASP's OSZICAR for Li3CrCl6, on the final 4×4×2 k-mesh:
       N       E                     dE             d eps       ncg     rms          rms(c)
DAV:   1     0.191245388623E+04    0.19125E+04   -0.61587E+04  3376   0.157E+03
DAV:   2     0.111787942778E+03   -0.18007E+04   -0.17019E+04  4668   0.749E+02
DAV:   3    -0.189657498729E+03   -0.30145E+03   -0.29204E+03  5384   0.292E+02
DAV:   4    -0.209675378133E+03   -0.20018E+02   -0.19759E+02  5616   0.754E+01
DAV:   5    -0.210339254170E+03   -0.66388E+00   -0.65332E+00  5288   0.168E+01
DAV:   6    -0.210390084303E+03   -0.50830E-01   -0.50231E-01  5680   0.372E+00    0.304E+01
DAV:   7    -0.163968723165E+03    0.46421E+02   -0.39021E+01  5136   0.663E+01    0.160E+01
DAV:   8    -0.163782916321E+03    0.18581E+00   -0.70006E+00  5592   0.276E+01    0.130E+01
DAV:   9    -0.164020402999E+03   -0.23749E+00   -0.61359E-01  5104   0.745E+00    0.881E+00
DAV:  10    -0.164028447661E+03   -0.80447E-02   -0.87862E-01  4928   0.681E+00    0.266E+00
DAV:  11    -0.164099885850E+03   -0.71438E-01   -0.10773E-01  5144   0.512E+00    0.111E+00
DAV:  12    -0.164100616221E+03   -0.73037E-03   -0.24444E-02  5568   0.250E+00    0.513E-01
DAV:  13    -0.164098170816E+03    0.24454E-02   -0.96606E-03  4824   0.122E+00    0.234E-01
DAV:  14    -0.164097731259E+03    0.43956E-03   -0.33603E-03  5296   0.717E-01    0.110E-01
DAV:  15    -0.164097772560E+03   -0.41301E-04   -0.53394E-04  5376   0.145E-01    0.946E-02
DAV:  16    -0.164097818169E+03   -0.45609E-04   -0.17613E-04  4832   0.158E-01    0.322E-02
DAV:  17    -0.164097831381E+03   -0.13211E-04   -0.91680E-06  2984   0.281E-02    0.199E-02
DAV:  18    -0.164097845106E+03   -0.13725E-04   -0.95852E-06  2760   0.315E-02    0.959E-03
DAV:  19    -0.164097846629E+03   -0.15228E-05   -0.68989E-06  2512   0.430E-02
   1 F= -.16409785E+03 E0= -.16409785E+03  d E =-.506420E-62  mag=     6.0000

Ga2Cu7, as DFT relaxed it:
P-62m; a 6.947, b 6.947, c 7.770, α 90.0, β 90.0, γ 120.0
Ga 4h 0.333 0.667 0.178
Ga 2e 0.000 0.000 0.676
Cu 6i 0.000 0.362 0.336
Cu 6i 0.694 0.000 0.836
Cu 3g 0.000 0.696 0.500
Cu 3f 0.361 0.000 0.000
Cu 2d 0.667 0.333 0.500
Cu 1a 0.000 0.000 0.000
Ga has 11 neighbours at 2.42–2.76 Å; Cu has 11 to 13 neighbours at 2.42–2.70 Å.

The relaxation of Ga2Cu7 on the coarser k-mesh, printed by the script:
step   energy/eV  volume/Å³  force/(eV/Å)  pressure/GPa  cycles
   1  -289.62936    328.979        0.0956        -2.148      25
   2  -289.70896    324.301         0.031        -0.003      16
   3  -289.71149    324.105        0.0103         0.342      15
   4  -289.71227    324.792        0.0041        -0.047      16

VASP's OSZICAR for Ga2Cu7, on the final 6×6×5 k-mesh:
       N       E                     dE             d eps       ncg     rms          rms(c)
DAV:   1    -0.290765594845E+03   -0.29077E+03   -0.13022E+01  9336   0.232E+01    0.161E+01
DAV:   2    -0.289857820544E+03    0.90777E+00   -0.13562E+01  8200   0.339E+01    0.913E+00
DAV:   3    -0.289471462845E+03    0.38636E+00   -0.27133E+00  8336   0.225E+01    0.445E+00
DAV:   4    -0.289435711012E+03    0.35752E-01   -0.43135E-01 10224   0.103E+01    0.350E+00
DAV:   5    -0.289462564646E+03   -0.26854E-01   -0.27644E-01 12904   0.229E+00    0.423E+00
DAV:   6    -0.289466570646E+03   -0.40060E-02   -0.65781E-02 14976   0.799E-01    0.594E+00
DAV:   7    -0.289470243168E+03   -0.36725E-02   -0.38789E-02 10880   0.153E+00    0.443E+00
DAV:   8    -0.289471448487E+03   -0.12053E-02   -0.18006E-02 15056   0.471E-01    0.400E+00
DAV:   9    -0.289471164344E+03    0.28414E-03   -0.30175E-03 11472   0.468E-01    0.461E+00
DAV:  10    -0.289470446202E+03    0.71814E-03   -0.20958E-03 11032   0.796E-01    0.416E+00
DAV:  11    -0.289469647682E+03    0.79852E-03   -0.19129E-03 12112   0.264E-01    0.290E+00
DAV:  12    -0.289468383384E+03    0.12643E-02   -0.68909E-04 12360   0.161E-01    0.170E+00
DAV:  13    -0.289468185296E+03    0.19809E-03   -0.30018E-04  9448   0.208E-01    0.170E+00
DAV:  14    -0.289467976480E+03    0.20882E-03   -0.25954E-04 10360   0.143E-01    0.159E+00
DAV:  15    -0.289467309107E+03    0.66737E-03   -0.44412E-04 13264   0.630E-02    0.641E-01
DAV:  16    -0.289467162202E+03    0.14691E-03   -0.55626E-05  9224   0.856E-02    0.451E-01
DAV:  17    -0.289467035420E+03    0.12678E-03   -0.62988E-05  9200   0.667E-02    0.219E-01
DAV:  18    -0.289467082125E+03   -0.46705E-04   -0.33607E-05  8344   0.301E-02    0.318E-01
DAV:  19    -0.289466887459E+03    0.19467E-03   -0.73698E-05  8248   0.480E-02    0.172E-01
DAV:  20    -0.289466990603E+03   -0.10314E-03   -0.22498E-05  7280   0.251E-02    0.108E-01
DAV:  21    -0.289466939178E+03    0.51424E-04   -0.67441E-06  5912   0.221E-02    0.557E-03
DAV:  22    -0.289466937753E+03    0.14250E-05   -0.37338E-06  5536   0.996E-03
   1 F= -.28946694E+03 E0= -.28944264E+03  d E =-.486045E-01

Ga3Cu8, as DFT relaxed it:
C2/m; a 8.243, b 3.599, c 9.220, α 90.0, β 104.0, γ 90.0
Ga 2a 0.000 0.000 0.000
Ga 4i 0.901 0.000 0.358
Cu 4i 0.725 0.000 0.088
Cu 4i 0.546 0.000 0.818
Cu 4i 0.820 0.000 0.729
Cu 4i 0.635 0.000 0.453
Ga has 12 neighbours at 2.53–2.73 Å; Cu has 12 neighbours at 2.53–2.63 Å.

The relaxation of Ga3Cu8 on the coarser k-mesh, printed by the script:
step   energy/eV  volume/Å³  force/(eV/Å)  pressure/GPa  cycles
   1  -118.46456    134.568        0.0585         -2.09      25
   2  -118.48257    132.464        0.0175           0.9      13
   3  -118.48508    132.879        0.0076        -0.111      14
   4  -118.48599    132.922        0.0029         -0.27      23
   5  -118.48618    132.678        0.0024         0.083      18

VASP's OSZICAR for Ga3Cu8, on the final 10×8×4 k-mesh:
       N       E                     dE             d eps       ncg     rms          rms(c)
DAV:   1    -0.119390352588E+03   -0.11939E+03   -0.67224E+00 33904   0.392E+01    0.128E+01
DAV:   2    -0.118870707944E+03    0.51964E+00   -0.68261E+00 28544   0.595E+01    0.872E+00
DAV:   3    -0.118473742910E+03    0.39697E+00   -0.19994E+00 27832   0.377E+01    0.328E+00
DAV:   4    -0.118433585875E+03    0.40157E-01   -0.40505E-01 32392   0.134E+01    0.251E+00
DAV:   5    -0.118464900554E+03   -0.31315E-01   -0.24210E-01 41704   0.422E+00    0.340E+00
DAV:   6    -0.118468672025E+03   -0.37715E-02   -0.61031E-02 32968   0.317E+00    0.514E+00
DAV:   7    -0.118465131397E+03    0.35406E-02   -0.60560E-02 34928   0.447E+00    0.292E+00
DAV:   8    -0.118467058577E+03   -0.19272E-02   -0.23993E-02 35752   0.991E-01    0.295E+00
DAV:   9    -0.118468863640E+03   -0.18051E-02   -0.27203E-03 31880   0.104E+00    0.376E+00
DAV:  10    -0.118465833494E+03    0.30301E-02   -0.34223E-03 29576   0.147E+00    0.237E+00
DAV:  11    -0.118464754157E+03    0.10793E-02   -0.27096E-03 36392   0.787E-01    0.125E+00
DAV:  12    -0.118464452930E+03    0.30123E-03   -0.95074E-04 43576   0.238E-01    0.775E-01
DAV:  13    -0.118464295948E+03    0.15698E-03   -0.16592E-04 31760   0.252E-01    0.804E-01
DAV:  14    -0.118463828246E+03    0.46770E-03   -0.33475E-04 30504   0.169E-01    0.172E-01
DAV:  15    -0.118464000675E+03   -0.17243E-03   -0.41446E-05 28408   0.962E-02    0.430E-01
DAV:  16    -0.118463868798E+03    0.13188E-03   -0.47699E-05 28664   0.640E-02    0.155E-01
DAV:  17    -0.118463853804E+03    0.14994E-04   -0.90707E-06 22992   0.368E-02    0.130E-01
DAV:  18    -0.118463827015E+03    0.26789E-04   -0.33924E-05 29664   0.669E-02    0.865E-02
DAV:  19    -0.118463793854E+03    0.33161E-04   -0.18007E-05 25408   0.333E-02    0.161E-02
DAV:  20    -0.118463792501E+03    0.13526E-05   -0.14349E-06 16848   0.124E-02
   1 F= -.11846379E+03 E0= -.11845636E+03  d E =-.148629E-01

Ga3Cu7, as DFT relaxed it:
P-1; a 6.338, b 8.649, c 9.533, α 72.1, β 82.0, γ 89.0
Ga 2i 0.792 0.528 0.945
Ga 2i 0.623 0.996 0.632
Ga 2i 0.925 0.281 0.513
Ga 2i 0.146 0.260 0.813
Ga 2i 0.309 0.833 0.099
Ga 2i 0.513 0.618 0.624
Cu 1a 0.000 0.000 0.000
Cu 1b 0.000 0.000 0.500
Cu 2i 0.316 0.137 0.053
Cu 2i 0.842 0.445 0.708
Cu 2i 0.152 0.559 0.780
Cu 2i 0.454 0.699 0.861
Cu 2i 0.284 0.156 0.564
Cu 2i 0.354 0.008 0.834
Cu 2i 0.262 0.852 0.655
Cu 2i 0.553 0.292 0.652
Cu 2i 0.841 0.754 0.713
Cu 2i 0.039 0.970 0.254
Cu 2i 0.779 0.549 0.440
Cu 2i 0.473 0.404 0.869
Cu 2i 0.064 0.754 0.923
Ga has 9 to 11 neighbours at 2.41–2.90 Å; Cu has 11 to 13 neighbours at 2.40–2.81 Å.

The relaxation of Ga3Cu7 on the coarser k-mesh, printed by the script:
step   energy/eV  volume/Å³  force/(eV/Å)  pressure/GPa  cycles
   1  -431.45604    498.963        0.1537        -1.784      35
   2   -431.5341    492.329        0.0284         0.053      24

VASP's OSZICAR for Ga3Cu7, on the final 6×4×4 k-mesh:
       N       E                     dE             d eps       ncg     rms          rms(c)
DAV:   1    -0.432534306506E+03   -0.43253E+03   -0.14309E+01 32544   0.189E+01    0.159E+01
DAV:   2    -0.431893589272E+03    0.64072E+00   -0.11346E+01 30592   0.280E+01    0.919E+00
DAV:   3    -0.431585291119E+03    0.30830E+00   -0.25553E+00 32560   0.192E+01    0.507E+00
DAV:   4    -0.431546398363E+03    0.38893E-01   -0.43902E-01 34776   0.968E+00    0.371E+00
DAV:   5    -0.431581419118E+03   -0.35021E-01   -0.47307E-01 43856   0.273E+00    0.469E+00
DAV:   6    -0.431597512754E+03   -0.16094E-01   -0.16283E-01 57240   0.999E-01    0.573E+00
DAV:   7    -0.431589306334E+03    0.82064E-02   -0.22986E-02 36768   0.164E+00    0.770E+00
DAV:   8    -0.431600333796E+03   -0.11027E-01   -0.41539E-02 52144   0.139E+00    0.611E+00
DAV:   9    -0.431610020014E+03   -0.96862E-02   -0.45884E-02 38672   0.150E+00    0.370E+00
DAV:  10    -0.431589348142E+03    0.20672E-01   -0.12875E-01 37736   0.265E+00    0.140E+01
DAV:  11    -0.431597018979E+03   -0.76708E-02   -0.39484E-02 41248   0.133E+00    0.188E+01
DAV:  12    -0.431598291038E+03   -0.12721E-02   -0.15049E-02 49888   0.470E-01    0.203E+01
DAV:  13    -0.431595799680E+03    0.24914E-02   -0.24699E-03 42624   0.292E-01    0.209E+01
DAV:  14    -0.431593891201E+03    0.19085E-02   -0.16367E-03 52464   0.155E-01    0.215E+01
DAV:  15    -0.431591958176E+03    0.19330E-02   -0.66675E-04 50992   0.124E-01    0.220E+01
DAV:  16    -0.431585035671E+03    0.69225E-02   -0.17060E-03 43032   0.284E-01    0.244E+01
DAV:  17    -0.431586891815E+03   -0.18561E-02   -0.60240E-04 51352   0.104E-01    0.234E+01
DAV:  18    -0.431591537104E+03   -0.46453E-02   -0.14931E-02 37712   0.110E+00    0.142E+01
DAV:  19    -0.431592010425E+03   -0.47332E-03   -0.12365E-02 51800   0.480E-01    0.113E+01
DAV:  20    -0.431596398902E+03   -0.43885E-02   -0.12777E-02 50176   0.383E-01    0.931E+00
DAV:  21    -0.431597461925E+03   -0.10630E-02   -0.36507E-03 52776   0.229E-01    0.909E+00
DAV:  22    -0.431602297461E+03   -0.48355E-02   -0.13313E-02 52432   0.269E-01    0.783E+00
DAV:  23    -0.431602918267E+03   -0.62081E-03   -0.76183E-03 56704   0.232E-01    0.548E+00
DAV:  24    -0.431602145971E+03    0.77230E-03   -0.18538E-03 53224   0.133E-01    0.481E+00
DAV:  25    -0.431599986875E+03    0.21591E-02   -0.70386E-04 51064   0.104E-01    0.328E+00
DAV:  26    -0.431599260686E+03    0.72619E-03   -0.25582E-04 42680   0.652E-02    0.280E+00
DAV:  27    -0.431598004185E+03    0.12565E-02   -0.29121E-04 37448   0.151E-01    0.186E+00
DAV:  28    -0.431597058430E+03    0.94576E-03   -0.41244E-04 37808   0.132E-01    0.103E+00
DAV:  29    -0.431596528597E+03    0.52983E-03   -0.27391E-04 44976   0.760E-02    0.503E-01
DAV:  30    -0.431596147079E+03    0.38152E-03   -0.62339E-04 37560   0.215E-01    0.367E-01
DAV:  31    -0.431596492795E+03   -0.34572E-03   -0.24193E-04 40280   0.116E-01    0.138E-01
DAV:  32    -0.431596502768E+03   -0.99736E-05   -0.68009E-05 32600   0.577E-02
   1 F= -.43159650E+03 E0= -.43157503E+03  d E =-.429537E-01

LiCrCl3, as DFT relaxed it:
R3c; a 6.242, b 6.242, c 17.251, α 90.0, β 90.0, γ 120.0
Li 6a 0.000 0.000 0.307
Cr 6a 0.667 0.333 0.330
Cl 18b 0.989 0.641 0.242
Li has 6 Cl at 2.48–2.64 Å; Cr has 6 Cl at 2.47–2.49 Å.

The relaxation of LiCrCl3 on the coarser k-mesh, printed by the script:
step  energy/eV  volume/Å³  force/(eV/Å)  pressure/GPa  cycles
   1  -92.24639    196.959          0.03        -0.586      18
   2  -92.25161    193.046        0.0311         0.261      12
   3   -92.2533    194.033        0.0193         0.199      11

VASP's OSZICAR for LiCrCl3, on the final 7×7×6 k-mesh:
       N       E                     dE             d eps       ncg     rms          rms(c)
DAV:   1     0.989377773341E+03    0.98938E+03   -0.38442E+04 26056   0.167E+03
DAV:   2     0.177005726000E+02   -0.97168E+03   -0.91583E+03 32840   0.779E+02
DAV:   3    -0.112557571536E+03   -0.13026E+03   -0.12588E+03 35402   0.275E+02
DAV:   4    -0.119256056339E+03   -0.66985E+01   -0.64928E+01 34968   0.575E+01
DAV:   5    -0.119613767295E+03   -0.35771E+00   -0.34725E+00 35184   0.172E+01
DAV:   6    -0.119649041228E+03   -0.35274E-01   -0.34599E-01 36128   0.347E+00    0.215E+01
DAV:   7    -0.916840060927E+02    0.27965E+02   -0.33670E+01 31152   0.765E+01    0.117E+01
DAV:   8    -0.921147511638E+02   -0.43075E+00   -0.40508E+00 33856   0.210E+01    0.886E+00
DAV:   9    -0.922400159496E+02   -0.12526E+00   -0.54810E-01 33688   0.633E+00    0.518E+00
DAV:  10    -0.922461168147E+02   -0.61009E-02   -0.33707E-01 29808   0.885E+00    0.211E+00
DAV:  11    -0.922678629143E+02   -0.21746E-01   -0.40800E-02 35844   0.256E+00    0.749E-01
DAV:  12    -0.922655760184E+02    0.22869E-02   -0.13248E-02 32656   0.202E+00    0.356E-01
DAV:  13    -0.922658958699E+02   -0.31985E-03   -0.50364E-03 32648   0.642E-01    0.143E-01
DAV:  14    -0.922658908872E+02    0.49827E-05   -0.43911E-04 34240   0.336E-01    0.950E-02
DAV:  15    -0.922659156030E+02   -0.24716E-04   -0.65346E-05 29088   0.817E-02    0.579E-02
DAV:  16    -0.922659177362E+02   -0.21332E-05   -0.60548E-05 32920   0.102E-01    0.145E-02
DAV:  17    -0.922659105525E+02    0.71837E-05   -0.89400E-06 22312   0.432E-02    0.654E-03
DAV:  18    -0.922659094811E+02    0.10714E-05   -0.22040E-06 14492   0.199E-02
   1 F= -.92265909E+02 E0= -.92259206E+02  d E =-.134073E-01  mag=     8.0000

LiCr3Cl8, as DFT relaxed it:
C2/m; a 12.279, b 7.090, c 7.011, α 90.0, β 123.6, γ 90.0
Li 2a 0.000 0.000 0.000
Cr 2b 0.000 0.500 0.000
Cr 4f 0.250 0.750 0.500
Cl 4i 0.265 0.500 0.269
Cl 8j 0.983 0.261 0.743
Cl 4i 0.749 0.500 0.263
Li has 6 Cl at 2.51–2.55 Å; Cr has 6 Cl at 2.38–2.71 Å.

The relaxation of LiCr3Cl8 on the coarser k-mesh, printed by the script:
step   energy/eV  volume/Å³  force/(eV/Å)  pressure/GPa  cycles
   1   -118.2218    287.045        0.0527        -1.098      23
   2  -118.26206     281.32        0.0517            -1      15
   3  -118.30746    274.604        0.0543        -0.895      14
   4  -118.34796    267.871        0.0498        -0.746      15
   5  -118.38144    260.502        0.0353        -0.461      15
   6  -118.39626    251.149        0.0405         0.105      15
   7  -118.39887    253.662        0.0297         0.031      13
   8  -118.39966    253.603        0.0182         0.084      13
   9  -118.40431    252.719         0.074          0.33      15
  10  -118.40781    252.338        0.1838         0.727      15
  11  -118.40405    252.719        0.0767         0.342      21
  12  -118.40037    257.803         0.064        -0.121      13
  13  -118.41196    254.605        0.0897         0.144      15
  14  -118.40877    255.263        0.1745        -0.235      13
  15  -118.41676    254.479        0.0213          0.06      12
  16  -118.41541    253.901        0.0236         0.103      13
  17  -118.41671    254.048        0.0034         0.128      13

VASP's OSZICAR for LiCr3Cl8, on the final 6×6×6 k-mesh:
       N       E                     dE             d eps       ncg     rms          rms(c)
DAV:   1     0.929089537421E+03    0.92909E+03   -0.55846E+04 32985   0.158E+03
DAV:   2    -0.693990919042E+02   -0.99849E+03   -0.94642E+03 36585   0.659E+02
DAV:   3    -0.155940557353E+03   -0.86541E+02   -0.85209E+02 37590   0.169E+02
DAV:   4    -0.157769857929E+03   -0.18293E+01   -0.18106E+01 34320   0.228E+01
DAV:   5    -0.157871905251E+03   -0.10205E+00   -0.10168E+00 28635   0.572E+00
DAV:   6    -0.157882498107E+03   -0.10593E-01   -0.10561E-01 36165   0.236E+00    0.263E+01
DAV:   7    -0.118029859158E+03    0.39853E+02   -0.39986E+01 34815   0.828E+01    0.143E+01
DAV:   8    -0.118195924054E+03   -0.16606E+00   -0.56261E+00 38820   0.271E+01    0.114E+01
DAV:   9    -0.118383966877E+03   -0.18804E+00   -0.54305E-01 37380   0.873E+00    0.816E+00
DAV:  10    -0.118382590311E+03    0.13766E-02   -0.38992E-01 34860   0.720E+00    0.433E+00
DAV:  11    -0.118430221875E+03   -0.47632E-01   -0.26952E-01 34665   0.707E+00    0.136E+00
DAV:  12    -0.118433297800E+03   -0.30759E-02   -0.21726E-02 34530   0.164E+00    0.777E-01
DAV:  13    -0.118431690124E+03    0.16077E-02   -0.93761E-03 37320   0.138E+00    0.366E-01
DAV:  14    -0.118431029265E+03    0.66086E-03   -0.42704E-03 32985   0.574E-01    0.149E-01
DAV:  15    -0.118431052893E+03   -0.23628E-04   -0.48736E-04 33915   0.201E-01    0.849E-02
DAV:  16    -0.118431023712E+03    0.29181E-04   -0.14742E-04 36405   0.150E-01    0.541E-02
DAV:  17    -0.118430992840E+03    0.30871E-04   -0.94086E-05 34260   0.112E-01    0.218E-02
DAV:  18    -0.118430995005E+03   -0.21642E-05   -0.18542E-05 25110   0.330E-02
   1 F= -.11843100E+03 E0= -.11841644E+03  d E =-.291190E-01  mag=    10.9998

Li6CrCl8, as DFT relaxed it:
Fm-3m; a 10.178, b 10.178, c 10.178, α 90.0, β 90.0, γ 90.0
Li 24d 0.250 0.000 0.750
Cr 4a 0.000 0.000 0.000
Cl 24e 0.755 0.000 0.000
Cl 8c 0.250 0.750 0.750
Li has 6 Cl at 2.54–2.55 Å; Cr has 6 Cl at 2.49 Å.

The relaxation of Li6CrCl8 on the coarser k-mesh, printed by the script:
step   energy/eV  volume/Å³  force/(eV/Å)  pressure/GPa  cycles
   1   -116.1896    272.594          0.05        -0.999      18
   2  -116.21393    267.179        0.0382        -0.391      10
   3  -116.21877    263.616        0.0023         0.153       9

VASP's OSZICAR for Li6CrCl8, on the final 6×6×6 k-mesh:
       N       E                     dE             d eps       ncg     rms          rms(c)
DAV:   1     0.811907583625E+03    0.81191E+03   -0.44584E+04  5736   0.153E+03
DAV:   2    -0.449230377186E+02   -0.85683E+03   -0.80900E+03  6880   0.582E+02
DAV:   3    -0.137310513314E+03   -0.92387E+02   -0.91197E+02  6856   0.168E+02
DAV:   4    -0.141076872174E+03   -0.37664E+01   -0.36916E+01  6104   0.367E+01
DAV:   5    -0.141434091399E+03   -0.35722E+00   -0.35426E+00  6840   0.121E+01
DAV:   6    -0.141453134122E+03   -0.19043E-01   -0.18899E-01  6120   0.213E+00    0.251E+01
DAV:   7    -0.115466949337E+03    0.25986E+02   -0.30865E+01  6424   0.480E+01    0.137E+01
DAV:   8    -0.116155454856E+03   -0.68851E+00   -0.12268E+00  7008   0.788E+00    0.101E+01
DAV:   9    -0.116174889850E+03   -0.19435E-01   -0.81813E-01  6024   0.759E+00    0.507E+00
DAV:  10    -0.116222514003E+03   -0.47624E-01   -0.23561E-01  6792   0.389E+00    0.223E+00
DAV:  11    -0.116236632571E+03   -0.14119E-01   -0.28669E-02  6648   0.119E+00    0.899E-01
DAV:  12    -0.116234754291E+03    0.18783E-02   -0.30441E-02  6512   0.183E+00    0.338E-01
DAV:  13    -0.116234757311E+03   -0.30203E-05   -0.45358E-03  6312   0.379E-01    0.190E-01
DAV:  14    -0.116234648188E+03    0.10912E-03   -0.13636E-03  6344   0.546E-01    0.972E-02
DAV:  15    -0.116234714579E+03   -0.66391E-04   -0.24758E-04  6360   0.108E-01    0.645E-02
DAV:  16    -0.116234696140E+03    0.18439E-04   -0.20478E-04  6544   0.237E-01    0.258E-02
DAV:  17    -0.116234700811E+03   -0.46712E-05   -0.30772E-05  5272   0.258E-02    0.180E-02
DAV:  18    -0.116234699475E+03    0.13358E-05   -0.63819E-06  4200   0.298E-02
   1 F= -.11623470E+03 E0= -.11621983E+03  d E =-.297357E-01  mag=     3.9997

GaCuCl4, as DFT relaxed it:
I-4; a 5.255, b 5.255, c 10.200, α 90.0, β 90.0, γ 90.0
Ga 2d 0.500 0.000 0.250
Cu 2b 0.500 0.500 0.000
Cl 8g 0.748 0.236 0.127
Ga has 4 Cl at 2.20 Å; Cu has 4 Cl at 2.30 Å.

The relaxation of GaCuCl4 on the coarser k-mesh, printed by the script:
step  energy/eV  volume/Å³  force/(eV/Å)  pressure/GPa  cycles
   1   -51.2734    151.458        0.0386        -0.718      15
   2  -51.28672    148.443        0.0388        -0.526      12
   3  -51.30844    142.304        0.0428        -0.032      12
   4  -51.31087     140.82        0.0145         0.054      11

VASP's OSZICAR for GaCuCl4, on the final 5×5×5 k-mesh:
       N       E                     dE             d eps       ncg     rms          rms(c)
DAV:   1    -0.515269095682E+02   -0.51527E+02   -0.29451E+00  2224   0.179E+01    0.573E+00
DAV:   2    -0.513630707062E+02    0.16384E+00   -0.24739E+00  2280   0.281E+01    0.347E+00
DAV:   3    -0.513088098900E+02    0.54261E-01   -0.42923E-01  2720   0.797E+00    0.165E+00
DAV:   4    -0.513116186107E+02   -0.28087E-02   -0.24305E-02  3144   0.102E+00    0.126E+00
DAV:   5    -0.513113454320E+02    0.27318E-03   -0.24666E-03  2680   0.251E-01    0.690E-01
DAV:   6    -0.513109945072E+02    0.35092E-03   -0.56266E-04  2448   0.269E-01    0.117E-01
DAV:   7    -0.513109365794E+02    0.57928E-04   -0.18407E-04  2136   0.158E-01    0.221E-02
DAV:   8    -0.513109610431E+02   -0.24464E-04   -0.22313E-05  2384   0.467E-02    0.184E-02
DAV:   9    -0.513109418895E+02    0.19154E-04   -0.49699E-06  2048   0.248E-02    0.155E-02
DAV:  10    -0.513109536519E+02   -0.11762E-04   -0.46040E-07  1768   0.103E-02    0.364E-03
DAV:  11    -0.513109510481E+02    0.26038E-05   -0.20932E-07  1632   0.351E-03    0.142E-03
DAV:  12    -0.513109514126E+02   -0.36449E-06   -0.73713E-08  1568   0.431E-03
   1 F= -.51310951E+02 E0= -.51310951E+02  d E =-.236108E-25
